# Phonons of Ag in DFT: K7Na7Tl7Ag7Hg8O18

Calculated with VASP (r²SCAN+rVV10) and phonopy.

## The displacements

| Run | Atom | Displacement (Å) | Energy above the undisplaced cell (meV) | Restoring force over displacement (eV/Å²) | Electronic steps |
| --- | --- | --- | --- | --- | --- |
| 1 | Ag 1 | 0.0000 0.0141 0.0141 | 1.07 | 5.448 | 11 |
| 2 | Ag 1 | 0.0000 −0.0141 −0.0141 | 1.09 | 5.429 | 11 |

## The run that the report quotes

```
DAV:   5    -0.506518916863E+03    0.71787E-04   -0.92068E-04 15246   0.252E-01    0.504E-02
DAV:   6    -0.506518995704E+03   -0.78841E-04   -0.14455E-04 16720   0.673E-02    0.209E-02
DAV:   7    -0.506518994633E+03    0.10713E-05   -0.10613E-05 13422   0.207E-02    0.638E-03
DAV:   8    -0.506518987797E+03    0.68358E-05   -0.18038E-06  6352   0.123E-02    0.143E-03
DAV:   9    -0.506518985606E+03    0.21909E-05   -0.56694E-07  5682   0.570E-03    0.867E-04
DAV:  10    -0.506518986662E+03   -0.10559E-05   -0.45410E-07  5682   0.460E-03    0.606E-04
DAV:  11    -0.506518987460E+03   -0.79829E-06   -0.24696E-07  5642   0.403E-03
   1 F= -.50651899E+03 E0= -.50649534E+03  d E =-.472980E-01
```

```
  FREE ENERGIE OF THE ION-ELECTRON SYSTEM (eV)
  ---------------------------------------------------
  free  energy   TOTEN  =      -506.51898746 eV

  energy  without entropy=     -506.47168945  energy(sigma->0) =     -506.49533845
 POSITION                                       TOTAL-FORCE (eV/Angst)
 -----------------------------------------------------------------------------------
      2.03822      2.05236      2.05236        -0.000000     -0.077048     -0.077048
      2.03822      4.07644      4.07644        -0.000000      0.022464      0.022464
      2.03822      6.11466      6.11466        -0.000000      0.020623      0.020623
      4.07644      2.03822      4.07644         0.011998     -0.001793      0.010009
      4.07644      4.07644      6.11466         0.000265      0.000328      0.000814
      4.07644      6.11466      8.15288        -0.011431      0.009611     -0.001098
      6.11466      2.03822      6.11466         0.011431     -0.001098      0.009611
      6.11466      4.07644      8.15288        -0.011998      0.010009     -0.001793
      6.11466      6.11466     10.19110        -0.000265      0.000814      0.000328
      4.07644      4.07644      2.03822         0.011998      0.010009     -0.001793
      4.07644      6.11466      4.07644         0.000265      0.000814      0.000328
      4.07644      8.15288      6.11466        -0.011431     -0.001098      0.009611
      6.11466      4.07644      4.07644         0.000639      0.000602      0.000602
      6.11466      6.11466      6.11466         0.000481      0.000504      0.000504
      6.11466      8.15288      8.15288         0.000282     -0.000567     -0.000567
      8.15288      4.07644      6.11466        -0.000000     -0.001620     -0.002280
      8.15288      6.11466      8.15288        -0.000000      0.001363     -0.001057
      8.15288      8.15288     10.19110        -0.000000      0.000024      0.000711
      6.11466      6.11466      2.03822         0.011431      0.009611     -0.001098
      6.11466      8.15288      4.07644        -0.011998     -0.001793      0.010009
      6.11466     10.19110      6.11466        -0.000265      0.000328      0.000814
      8.15288      6.11466      4.07644        -0.000000     -0.002280     -0.001620
      8.15288      8.15288      6.11466        -0.000000     -0.001057      0.001363
      8.15288     10.19110      8.15288        -0.000000      0.000711      0.000024
     10.19110      6.11466      6.11466        -0.000481      0.000504      0.000504
     10.19110      8.15288      8.15288        -0.000282     -0.000567     -0.000567
     10.19110     10.19110     10.19110        -0.000639      0.000602      0.000602
 -----------------------------------------------------------------------------------
    total drift:                                0.000079     -0.000452     -0.000452
```

## Frequencies at the wave vectors that the supercell holds, in THz

(−0.333, −0.333, −0.333): 1.95 1.95 4.61

(0.000, 0.333, −0.333): 2.80 4.25 4.37

(0.000, −0.333, −0.333): 2.96 2.96 4.56
